# Thermoelectric transport: YbVPSe2NO13, polymorph S15

The nominal charges in YbVPSe2NO13 are Yb +3, V +5, P +5, Se +4, N +5 and O -2.

Conditions
Spin–orbit coupling is left out, though it's strong in the open f shell of Yb. So the moments are of spin alone, and wherever f states carry the current these values may be off by far more than their error bars.

Seebeck coefficient from the bands alone at 300 K, by net doping, for S15 with a gap of 2.15 eV, in μV/K (VASP, r²SCAN+U without spin–orbit coupling; BoltzTraP2; ± is the largest change with a tenth of the k-points left out)
| State | Carriers | 10¹⁸ per cm³ | 10¹⁹ | 10²⁰ | 10¹⁹, with the rate following the density of states |
| --- | --- | --- | --- | --- | --- |
| S15 | holes (too heavy for band transport) | +718 | +520 ± 1 | +322 | +477 |
| S15 | electrons (too heavy for band transport) | −721 | −523 ± 1 | −323 | −554 |

Spins
U − J is 5.1 eV on Yb f, as fixed by matching HSE06's moment in this compound. The moments were started parallel, which needn't be the lowest order, and the cell ended with 1.0 μB. That state is kept at every temperature. That parts the two spins' edges by 3 meV for holes and 0 meV for electrons. Once heat disorders the moments both spins would count alike, which can double a band's effective density of states and add up to (k/e) ln 2 to the size of its Seebeck coefficient.

No power factor or zT
Neither is given for holes and electrons, since their scattering wasn't calculated.

These Seebeck coefficients rest on bands whose density hadn't fully settled, so they're less sure than their bars.
